# Charges and bonding: KEr3Te3Br18Cl4, polymorph S620

Calculated with VASP (r²SCAN+rVV10, r²SCAN and HSE06).

The nominal charges in KEr3Te3Br18Cl4 are K +1, Er +3, Te +4, Br -1 and Cl -1.

Charges and bonding of KEr3Te3Br18Cl4 in polymorph S620
Structure: S620 (P1), 58 atoms
4f electrons kept in the core: Er
Method: Bader basins of the density in r²SCAN with rVV10, by critic2

Bader charges (e) and basin volumes (Å³), as each element's mean (± is the change with lighter settings and to HSE06, and at least 0.01)
K: +0.86 ± 0.01, nominal charge +1, volume 21.9
Er: +1.99 ± 0.01, nominal charge +3, volume 15.0, sites from +1.96 to +2.02
Te: +1.42 ± 0.04, nominal charge +4, volume 21.5, sites from +1.41 to +1.45
Br: -0.46 ± 0.01, nominal charge -1, volume 41.2, sites from -0.66 to -0.26
Cl: -0.69 ± 0.01, nominal charge -1, volume 35.1, sites from -0.72 to -0.63
Nominal charges are assumed with the formula, for every polymorph alike, and need not be this structure's oxidation states

Hirshfeld charges (e), as each element's mean
K +0.14, Er +0.47, Te +0.47, Br -0.12, Cl -0.20

Least density on the line between neighbours (e/Å³), as a mean, with their mean distance and the ELF there
Te–Br: 0.46 at 2.69 Å, ELF 0.59
Er–Cl: 0.36 at 2.60 Å, ELF 0.28
Er–Br: 0.31 at 2.78 Å, ELF 0.27
K–Cl: 0.11 at 2.99 Å, ELF 0.04
K–Br: 0.05 at 3.49 Å, ELF 0.02

Range of the smooth density's electrostatic energy at the nuclei, among each element's sites (eV; not core levels: no exchange, correlation or one-centre terms)
K 0.08, Er 0.33, Te 0.47, Br 1.35, Cl 0.63

Wall time and hardware
Rough PBE steps, only to start the orbitals (for the charges), in VASP at 600 eV, 58 atoms of S620 (P1), 2 k-points, 264 bands: 447 s on 16 CPU cores (Intel(R) Xeon(R) Processor @ 2.80GHz)
r²SCAN+rVV10, self-consistent (for the charges), in VASP at 600 eV, 58 atoms of S620 (P1), 2 k-points, 264 bands: 930 s on 16 CPU cores (Intel(R) Xeon(R) Processor @ 2.80GHz)
r²SCAN+rVV10, ELF of converged orbitals (for the charges), in VASP at 600 eV, 58 atoms of S620 (P1), 2 k-points, 264 bands: 18 s on 16 CPU cores (Intel(R) Xeon(R) Processor @ 2.80GHz)
Rough PBE steps, only to start the orbitals (for the charges' error bars), in VASP at 500 eV, 58 atoms of S620 (P1), 2 k-points, 262 bands: 119 s on 16 CPU cores (AMD EPYC)
r²SCAN, self-consistent (for the charges' error bars), in VASP at 500 eV, 58 atoms of S620 (P1), 2 k-points, 262 bands: 213 s on 16 CPU cores (AMD EPYC)
HSE06, self-consistent from converged r²SCAN orbitals (for the charges' error bars), in VASP at 500 eV, 58 atoms of S620 (P1), 2 k-points, 240 bands: 1899 s on 16 CPU cores (AMD EPYC)
Bader basins in critic2, 58 atoms of S620 (P1), grid 100×240×288: 29.4 s with 16 CPU threads (Intel(R) Xeon(R) Processor @ 2.80GHz)
Hirshfeld charges in critic2, 58 atoms of S620 (P1), grid 100×240×288: 36.5 s with 16 CPU threads (Intel(R) Xeon(R) Processor @ 2.80GHz)
